# Carrier masses: Co3Mo5F26, polymorph S52

The nominal charges in Co3Mo5F26 are Co +2, Mo +4 and F -1.

Band edges (VASP, r²SCAN+U without spin–orbit coupling; interpolated by BoltzTraP2)
| State | Share that it stands for at 300 K | k-points | Valence top (eV) | Conduction bottom (eV) | Gap (eV) | Fit's miss at held-out points (meV) |
| --- | --- | --- | --- | --- | --- | --- |
| S52 | 1.00 | 112 | 2.762 | 3.494 | 0.732 | 0.1 |

Spins
U − J is 2.5 eV on Co d, as fixed by matching HSE06's moment in this compound; 1.3 eV on Mo d, as fixed by matching half of HSE06's gap in this compound. The moments were started opposed, as in the lowest of the calculated orders, and the cell ended with 5.0 μB. That state is kept at every temperature. That parts the two spins' edges by 716 meV for holes and 35 meV for electrons. Once heat disorders the moments both spins would count alike, which can double a band's effective density of states and add up to (k/e) ln 2 to the size of its Seebeck coefficient.

Effective masses at 300 K and a net doping of 10¹⁷ per cm³, in mₑ (BoltzTraP2; the conductivity mass is the harmonic mean of three perpendicular axes; k and [u v w], a lattice direction within 8°, refer to the cell that was run, which may be oblique and unlike the conventional one, and directions in round brackets are Cartesian in its frame; ± is the largest change with a tenth of the k-points left out)
| State | Carriers | Edge at k | Valleys there, with spin | Band's width (eV) | Conductivity mass | Lightest | Heaviest | Density-of-states mass |
| --- | --- | --- | --- | --- | --- | --- | --- | --- |
| S52 | holes | (0, 0, 0) | 1 | 0.15 | 11.9 ± 0.1 | 4.6 along [0 0 1] | over 30 along [1 1 0] | 6.4 |
| S52 | electrons | (0.5, 0.5, 0.5) | 1 | 0.05 | over 30 | over 30 along [0 0 1] | over 30 along [1 2 0] | flat |

The undoped crystal, with the gap for atoms at rest as these bands have it
| State | T (K) | Gap (eV) | N_c (per cm³) | N_v (per cm³) | Carriers of each kind (per cm³) |
| --- | --- | --- | --- | --- | --- |
| S52 | 300 | 0.73 | 1.4×10²¹ | 4.1×10²⁰ | 5.5×10¹⁴ |
| S52 | 600 | 0.73 | 2.4×10²¹ | 8.5×10²⁰ | 1.2×10¹⁸ |
| S52 | 900 | 0.73 | 3.0×10²¹ | 1.2×10²¹ | 1.7×10¹⁹ |

No mobility from the Boltzmann equation
For holes and electrons: Moments that heat has disordered would scatter the carriers and change their bands, which this calculation leaves out.

The open shells' filling is the one in which this run settled, from one start. If another filling lies lower, the gap could differ, and the masses by far more than their error bars.

Wall time and hardware
VASP, r²SCAN+U, the density and the bands at 112 k-points, with their fit; 34 atoms; 5388 s on 60 CPUs (AMD EPYC)
BoltzTraP2, four fits of the bands with their transport sums; 34 atoms; 17 s on 4 CPUs (Intel Xeon @ 2.80GHz)
BoltzTraP2, one fit with the sums for the Hall factor; 34 atoms; 15 s on 16 CPUs (AMD EPYC)
